# A search for the easiest hydrolysis for F1-1: Na5Zn3CuSi3Se3Cl18

Its self-consistent runs, the preliminary ones and those for corrections included. Energies and band edges depend on the cutoff and k-points, and different programs and functionals share no zero
| Program | Functional | Cutoff (eV) | Cell | Å³/atom | k-points | Energy (eV) | Pressure (GPa) | Largest force (eV/Å) |
| --- | --- | --- | --- | --- | --- | --- | --- | --- |
| VASP | r2scan+rvv10 (spin) | 500 | Na1Cl1 | 21.943 | 10 | −13.30872 |  | 0.0000 |
| VASP | r2scan+rvv10 | 600 | Na1Cl1 | 21.407 | 8 | −13.31157 | 0.001 | 0.0000 |
| VASP | r2scan+rvv10 | 600 | Na1Cl1 | 21.407 | 22 | −13.31333 | 0.087 | 0.0000 |
| VASP | r2scan+rvv10 (spin) | 500 | Si4Cl16 | 35.023 | 6 | −155.75667 |  | 0.0757 |
| VASP | r2scan+rvv10 | 600 | Si4Cl16 | 27.499 | 4 | −156.29109 | −0.043 | 0.0112 |
| VASP | r2scan+rvv10 | 600 | Si4Cl16 | 27.277 | 5 | −156.29468 | 0.009 | 0.0015 |
| VASP | r2scan+rvv10 | 600 | Si4Cl16 | 27.277 | 15 | −156.29579 | 0.082 | 0.0023 |
| VASP | r2scan+rvv10 (spin) | 500 | Cu6Se4 | 17.336 | 8 | −121.78538 |  | 0.0428 |
| VASP | r2scan+rvv10 (spin) | 600 | Cu6Se4 | 17.065 | 12 | −121.77537 | 0.051 | 0.0055 |
| VASP | r2scan+rvv10 | 500 | Cu6Se4 | 17.065 | 26 | −121.79115 |  | 0.0293 |
| VASP | r2scan+rvv10 (spin) | 500 | Cu6Se4 | 17.065 | 26 | −121.79847 |  | 0.0218 |
| VASP | r2scan+rvv10 (spin) | 600 | Cu6Se4 | 17.065 | 42 | −121.77270 | −0.048 | 0.0100 |
| VASP | r2scan+rvv10 (spin) | 500 | Zn1Se1 | 22.706 | 10 | −24.29481 |  | 0.0000 |
| VASP | r2scan+rvv10 | 600 | Zn1Se1 | 22.578 | 8 | −24.25036 | −0.082 | 0.0000 |
| VASP | r2scan+rvv10 | 600 | Zn1Se1 | 22.578 | 22 | −24.31067 | −0.238 | 0.0000 |
| VASP | r2scan+rvv10 (spin) | 500 | Na8Zn4Cl16 | 25.112 | 5 | −203.49900 |  | 0.0384 |
| VASP | r2scan+rvv10 | 600 | Na8Zn4Cl16 | 24.111 | 4 | −203.59006 | −0.005 | 0.0064 |
| VASP | r2scan+rvv10 | 600 | Na8Zn4Cl16 | 24.111 | 12 | −203.60371 | 0.084 | 0.0069 |
| VASP | r2scan+rvv10 | 600 | O1H2 | 650.000 | 1 | −15.06425 | −0.002 | 0.0013 |
| VASP | r2scan+rvv10 | 600 | O1H2 | 650.000 | 1 | −15.06426 | −0.002 | 0.0012 |
| VASP | r2scan+rvv10 | 600 | Se1H2 | 650.000 | 1 | −20.67330 | −0.001 | 0.0004 |
| VASP | r2scan+rvv10 (spin) | 500 | Si3O6 | 12.652 | 13 | −88.07432 |  | 0.0494 |
| VASP | r2scan+rvv10 | 600 | Si3O6 | 12.206 | 7 | −88.09408 | −0.076 | 0.0245 |
| VASP | r2scan+rvv10 | 600 | Si3O6 | 12.206 | 27 | −88.09413 | −0.070 | 0.0245 |
